# Phonons of F1-1 in DFT: MnVFeCl8

Calculated with VASP (r²SCAN+rVV10) and phonopy.

## The displacements

| Run | Atom | Displacement (Å) | Energy above the undisplaced cell (meV) | Restoring force over displacement (eV/Å²) | Electronic steps |
| --- | --- | --- | --- | --- | --- |
| 1 | Cl 1 | −0.0141 −0.0142 0.0000 | 1.28 | 7.478 | 31 |
| 2 | Cl 1 | −0.0141 0.0142 0.0000 | 0.52 | 2.470 | 31 |
| 3 | Cl 1 | −0.0117 0.0000 −0.0162 | 1.34 | 6.343 | 32 |
| 4 | Cl 3 | −0.0141 −0.0142 0.0000 | 2.02 | 9.189 | 31 |
| 5 | Cl 3 | −0.0141 0.0142 0.0000 | 0.42 | 2.124 | 31 |
| 6 | Cl 3 | −0.0117 0.0000 −0.0162 | 1.32 | 4.961 | 32 |
| 7 | Cl 9 | −0.0141 −0.0142 0.0000 | 1.38 | 8.069 | 30 |
| 8 | Cl 9 | −0.0141 0.0142 0.0000 | 0.96 | 5.130 | 32 |
| 9 | Cl 9 | −0.0117 0.0000 −0.0162 | 0.44 | 3.153 | 31 |
| 10 | Cl 11 | −0.0141 −0.0142 0.0000 | 1.02 | 4.138 | 30 |
| 11 | Cl 11 | −0.0141 0.0142 0.0000 | 0.79 | 4.339 | 30 |
| 12 | Cl 11 | −0.0117 0.0000 −0.0162 | 1.48 | 6.118 | 31 |
| 13 | V 33 | −0.0141 −0.0142 0.0000 | 2.42 | 12.023 | 34 |
| 14 | V 33 | −0.0117 0.0000 −0.0162 | 2.68 | 13.464 | 32 |
| 15 | Mn 37 | −0.0141 −0.0142 0.0000 | 0.77 | 4.823 | 33 |
| 16 | Mn 37 | −0.0117 0.0000 −0.0162 | 0.87 | 5.424 | 30 |
| 17 | Fe 41 | −0.0141 −0.0142 0.0000 | 1.75 | 8.917 | 34 |
| 18 | Fe 41 | −0.0117 0.0000 −0.0162 | 1.65 | 8.082 | 33 |
| 19 | Cl 1 | 0.0141 0.0142 0.0000 | 1.80 | 8.033 | 31 |
| 20 | Cl 1 | 0.0141 −0.0142 0.0000 | 0.45 | 2.477 | 32 |
| 21 | Cl 1 | 0.0117 0.0000 0.0162 | 1.11 | 6.082 | 30 |
| 22 | Cl 3 | 0.0141 0.0142 0.0000 | 1.48 | 8.488 | 33 |
| 23 | Cl 3 | 0.0141 −0.0142 0.0000 | 0.42 | 2.149 | 32 |
| 24 | Cl 3 | 0.0117 0.0000 0.0162 | 0.67 | 5.086 | 31 |
| 25 | Cl 9 | 0.0141 0.0142 0.0000 | 1.95 | 8.742 | 31 |
| 26 | Cl 9 | 0.0141 −0.0142 0.0000 | 1.12 | 5.394 | 36 |
| 27 | Cl 9 | 0.0117 0.0000 0.0162 | 0.80 | 3.172 | 30 |
| 28 | Cl 11 | 0.0141 0.0142 0.0000 | 0.64 | 4.307 | 32 |
| 29 | Cl 11 | 0.0141 −0.0142 0.0000 | 1.02 | 4.709 | 31 |
| 30 | Cl 11 | 0.0117 0.0000 0.0162 | 0.90 | 5.881 | 35 |
| 31 | V 33 | 0.0141 0.0142 0.0000 | 2.40 | 12.206 | 33 |
| 32 | Mn 37 | 0.0141 0.0142 0.0000 | 1.18 | 5.211 | 29 |
| 33 | Mn 37 | 0.0117 0.0000 0.0162 | 1.24 | 5.196 | 28 |
| 34 | Fe 41 | 0.0141 0.0142 0.0000 | 1.62 | 8.322 | 31 |
| 35 | Fe 41 | 0.0117 0.0000 0.0162 | 1.58 | 8.467 | 30 |
| 36 | V 33 | 0.0117 0.0000 0.0162 | 2.68 | 13.459 | 33 |

## The run that the report quotes

```
DAV:  26    -0.436548657851E+03   -0.13975E-03   -0.39476E-04 16144   0.168E-01    0.445E-02
DAV:  27    -0.436548705165E+03   -0.47314E-04   -0.12776E-04 16024   0.852E-02    0.347E-02
DAV:  28    -0.436548715851E+03   -0.10686E-04   -0.42993E-05 13264   0.456E-02    0.263E-02
DAV:  29    -0.436548729859E+03   -0.14009E-04   -0.26443E-05 10232   0.467E-02    0.148E-02
DAV:  30    -0.436548722548E+03    0.73118E-05   -0.19664E-05 12672   0.247E-02    0.119E-02
DAV:  31    -0.436548725967E+03   -0.34191E-05   -0.31601E-06  7928   0.211E-02    0.937E-03
DAV:  32    -0.436548726947E+03   -0.98054E-06   -0.18274E-06  7680   0.193E-02
   1 F= -.43654873E+03 E0= -.43654873E+03  d E =-.423952E-12  mag=    47.9999
```

```
  FREE ENERGIE OF THE ION-ELECTRON SYSTEM (eV)
  ---------------------------------------------------
  free  energy   TOTEN  =      -436.54872695 eV

  energy  without entropy=     -436.54872695  energy(sigma->0) =     -436.54872695
 POSITION                                       TOTAL-FORCE (eV/Angst)
 -----------------------------------------------------------------------------------
    -12.30906     -3.51658     -7.49405        -0.029814     -0.029579     -0.000109
    -12.30906      3.67688     -7.49405        -0.006534     -0.008424      0.007355
     -8.98108     -0.17893     -7.39257        -0.024677     -0.018521     -0.002819
    -16.08472     -0.17893     -7.39257         0.006221      0.006252      0.009934
     -9.00187     -3.51658     -7.27721        -0.011382      0.006629     -0.016892
     -9.00187      3.67688     -7.27721         0.007576     -0.008828     -0.007875
    -12.32985     -0.17893     -7.37870        -0.042044      0.036650     -0.023759
    -12.32985      7.01454     -7.37870        -0.005307      0.007033     -0.012859
    -14.14021     -5.28221     -9.69890        -0.008841      0.001813     -0.003979
    -14.14021      1.91125     -9.69890        -0.011764     -0.007090     -0.004426
    -10.58329     -1.87031     -4.96353         0.002253      0.006702     -0.043252
    -10.58329      5.32316     -4.96353         0.003845      0.007373      0.014203
    -14.27437      1.91125     -5.07236         0.015447     -0.010518      0.004772
     -7.17072      1.91125     -5.07236         0.012771     -0.000250      0.004294
    -10.72764     -1.87031     -9.80774        -0.003617      0.008327     -0.083097
    -17.83128     -1.87031     -9.80774        -0.003734      0.008660     -0.014497
     -7.03656      5.28221     -0.14861        -0.010109      0.003873      0.001751
     -7.03656     -1.91125     -0.14861        -0.009242      0.003293      0.004153
     -5.22621      0.17893     -2.46881        -0.008698     -0.010523      0.014402
    -12.32985      0.17893     -2.46881        -0.006104     -0.005351      0.013600
     -7.17072     -1.91125     -4.77515         0.016939      0.004587      0.000246
    -14.27437     -1.91125     -4.77515         0.012284      0.004001     -0.002195
     -8.98108     -7.01454     -2.45495         0.007403     -0.009380     -0.009821
     -8.98108      0.17893     -2.45495         0.004575     -0.003336     -0.007642
     -9.00187     -3.67688     -2.57030         0.006070      0.005885      0.013641
     -9.00187      3.51658     -2.57030         0.007525      0.009710      0.009225
     -3.62399      1.87031     -0.03977        -0.004197     -0.010136      0.015848
    -10.72764      1.87031     -0.03977        -0.004654     -0.005019      0.015542
    -10.58329     -5.32316     -4.88398         0.002202     -0.012627     -0.011474
    -10.58329      1.87031     -4.88398         0.003018     -0.004133     -0.010848
     -5.20541      3.51658     -2.35346        -0.008207      0.008846     -0.005739
    -12.30906      3.51658     -2.35346        -0.009021      0.011933     -0.002615
    -10.66717     -1.79341     -7.40185         0.155122      0.001609      0.220135
    -17.75911     -1.79341     -7.38563        -0.001437      0.001539      0.000309
     -3.55182      1.79341     -2.46188         0.003425      0.005597     -0.004084
    -10.65546      1.79341     -2.46188         0.003418     -0.008846     -0.004045
    -15.85844      0.00000     -4.92376        -0.014454      0.004511     -0.004334
     -8.75480     -0.00000     -4.92376        -0.025536     -0.015783     -0.019314
    -12.55613     -0.00000      0.00000         0.013994     -0.002758      0.003944
     -5.45249      0.00000      0.00000         0.002241      0.018508     -0.012014
     -5.49359     -3.59673      0.00000        -0.011611     -0.022745     -0.018270
     -5.49359      3.59673      0.00000         0.005297      0.002813      0.003241
     -8.71370     -3.59673     -4.92376        -0.023649      0.021142     -0.025528
     -8.71370      3.59673     -4.92376        -0.006992     -0.003437     -0.005108
 -----------------------------------------------------------------------------------
    total drift:                               -0.000329      0.001247     -0.000232
```

## Frequencies at the wave vectors that the supercell holds, in THz

(0.500, 0.500, 0.500): 1.52 1.52 1.64 1.64 2.10 2.10 2.39 2.39 2.57 2.57 2.81 2.81 2.86 2.86 3.25 3.25 3.50 3.50 3.79 3.79 3.92 3.92 4.03 4.03 4.15 4.15 4.45 4.45 5.06 5.06 5.31 5.31 5.50 5.50 5.79 5.79 5.82 5.82 6.18 6.18 6.84 6.84 6.98 6.98 7.12 7.12 7.24 7.24 7.58 7.58 7.87 7.87 8.32 8.32 8.66 8.66 8.95 8.95 9.18 9.18 9.60 9.60 10.27 10.27 10.45 10.45

Further known sources of error: the phonons' missing dipole–dipole term.
